# Thermoelectric transport: Zn4HI7, polymorph S1

The nominal charges in Zn4HI7 are Zn +2, H -1 and I -1.

Seebeck coefficient from the bands alone at 300 K, by net doping, for S1 with a gap of 4.20 eV, in μV/K (VASP, r²SCAN without spin–orbit coupling; BoltzTraP2; ± is the largest change with a tenth of the k-points left out)
| State | Carriers | 10¹⁸ per cm³ | 10¹⁹ | 10²⁰ | 10¹⁹, with the rate following the density of states |
| --- | --- | --- | --- | --- | --- |
| S1 | holes | +586 | +389 ± 1 | +200 | +336 |
| S1 | electrons | −331 | −137 ± 1 | −39 | −124 |

No power factor or zT
Neither is given for holes and electrons, since their scattering wasn't calculated.

A later run changed this polymorph's carrier masses. These Seebeck coefficients rest on the first bands, so they're less sure than their bars.
